# Phonons of S3 in DFT: Be6Si2SeCl24

Calculated with VASP (r²SCAN+rVV10) and phonopy.

## The displacements

| Run | Atom | Displacement (Å) | Energy above the undisplaced cell (meV) | Restoring force over displacement (eV/Å²) | Electronic steps |
| --- | --- | --- | --- | --- | --- |
| 1 | Be 1 | −0.0065 0.0189 −0.0000 | 1.87 | 9.235 | 11 |
| 2 | Be 1 | 0.0046 0.0050 0.0188 | 1.89 | 9.688 | 11 |
| 3 | Be 1 | 0.0200 −0.0000 −0.0000 | 1.61 | 8.187 | 11 |
| 4 | Be 3 | −0.0065 0.0189 −0.0000 | 1.73 | 9.173 | 11 |
| 5 | Be 3 | 0.0046 0.0050 0.0188 | 1.89 | 9.450 | 11 |
| 6 | Be 3 | 0.0200 −0.0000 −0.0000 | 1.87 | 8.912 | 11 |
| 7 | Be 5 | −0.0065 0.0189 −0.0000 | 1.86 | 9.206 | 11 |
| 8 | Be 5 | 0.0046 0.0050 0.0188 | 1.70 | 8.939 | 11 |
| 9 | Be 5 | 0.0200 −0.0000 −0.0000 | 1.67 | 8.439 | 11 |
| 10 | Be 7 | −0.0065 0.0189 −0.0000 | 1.82 | 9.424 | 11 |
| 11 | Be 7 | 0.0046 0.0050 0.0188 | 1.77 | 9.110 | 11 |
| 12 | Be 7 | 0.0200 −0.0000 −0.0000 | 1.77 | 8.831 | 11 |
| 13 | Be 9 | −0.0065 0.0189 −0.0000 | 1.84 | 9.333 | 11 |
| 14 | Be 9 | 0.0046 0.0050 0.0188 | 2.00 | 9.857 | 11 |
| 15 | Be 9 | 0.0200 −0.0000 −0.0000 | 1.68 | 8.060 | 11 |
| 16 | Be 11 | −0.0065 0.0189 −0.0000 | 1.92 | 9.813 | 11 |
| 17 | Be 11 | 0.0046 0.0050 0.0188 | 1.85 | 9.246 | 11 |
| 18 | Be 11 | 0.0200 −0.0000 −0.0000 | 1.68 | 8.528 | 11 |
| 19 | Si 13 | −0.0065 0.0189 −0.0000 | 5.19 | 26.265 | 11 |
| 20 | Si 13 | 0.0046 0.0050 0.0188 | 5.00 | 24.628 | 11 |
| 21 | Si 13 | 0.0200 −0.0000 −0.0000 | 5.28 | 26.609 | 11 |
| 22 | Si 15 | −0.0065 0.0189 −0.0000 | 5.11 | 26.054 | 11 |
| 23 | Si 15 | 0.0046 0.0050 0.0188 | 5.07 | 25.129 | 11 |
| 24 | Si 15 | 0.0200 −0.0000 −0.0000 | 5.34 | 26.836 | 11 |
| 25 | Cl 17 | −0.0065 0.0189 −0.0000 | 0.84 | 4.376 | 11 |
| 26 | Cl 17 | 0.0046 0.0050 0.0188 | 0.85 | 4.376 | 11 |
| 27 | Cl 17 | 0.0200 −0.0000 −0.0000 | 1.87 | 9.987 | 11 |
| 28 | Cl 19 | −0.0065 0.0189 −0.0000 | 1.77 | 9.447 | 11 |
| 29 | Cl 19 | 0.0046 0.0050 0.0188 | 1.88 | 9.785 | 11 |
| 30 | Cl 19 | 0.0200 −0.0000 −0.0000 | 0.83 | 3.720 | 11 |
| 31 | Cl 21 | −0.0065 0.0189 −0.0000 | 1.24 | 6.726 | 11 |
| 32 | Cl 21 | 0.0046 0.0050 0.0188 | 0.71 | 3.427 | 11 |
| 33 | Cl 21 | 0.0200 −0.0000 −0.0000 | 1.14 | 5.669 | 11 |
| 34 | Cl 23 | −0.0065 0.0189 −0.0000 | 0.87 | 4.216 | 11 |
| 35 | Cl 23 | 0.0046 0.0050 0.0188 | 0.88 | 4.190 | 11 |
| 36 | Cl 23 | 0.0200 −0.0000 −0.0000 | 1.96 | 9.546 | 11 |
| 37 | Cl 25 | −0.0065 0.0189 −0.0000 | 3.77 | 17.915 | 11 |
| 38 | Cl 25 | 0.0046 0.0050 0.0188 | 0.63 | 3.040 | 11 |
| 39 | Cl 25 | 0.0200 −0.0000 −0.0000 | 1.09 | 5.732 | 11 |
| 40 | Cl 27 | −0.0065 0.0189 −0.0000 | 0.59 | 3.159 | 11 |
| 41 | Cl 27 | 0.0046 0.0050 0.0188 | 3.83 | 19.882 | 11 |
| 42 | Cl 27 | 0.0200 −0.0000 −0.0000 | 0.52 | 2.231 | 11 |
| 43 | Cl 29 | −0.0065 0.0189 −0.0000 | 0.62 | 3.218 | 11 |
| 44 | Cl 29 | 0.0046 0.0050 0.0188 | 1.31 | 6.238 | 11 |
| 45 | Cl 29 | 0.0200 −0.0000 −0.0000 | 3.68 | 17.382 | 11 |
| 46 | Cl 31 | −0.0065 0.0189 −0.0000 | 1.93 | 9.058 | 11 |
| 47 | Cl 31 | 0.0046 0.0050 0.0188 | 1.90 | 9.053 | 11 |
| 48 | Cl 31 | 0.0200 −0.0000 −0.0000 | 0.72 | 3.849 | 11 |
| 49 | Cl 33 | −0.0065 0.0189 −0.0000 | 0.85 | 4.365 | 11 |
| 50 | Cl 33 | 0.0046 0.0050 0.0188 | 0.89 | 4.569 | 11 |
| 51 | Cl 33 | 0.0200 −0.0000 −0.0000 | 1.92 | 10.188 | 11 |
| 52 | Cl 35 | −0.0065 0.0189 −0.0000 | 1.84 | 9.916 | 11 |
| 53 | Cl 35 | 0.0046 0.0050 0.0188 | 1.91 | 9.626 | 11 |
| 54 | Cl 35 | 0.0200 −0.0000 −0.0000 | 0.86 | 3.614 | 11 |
| 55 | Cl 37 | −0.0065 0.0189 −0.0000 | 1.11 | 5.972 | 11 |
| 56 | Cl 37 | 0.0046 0.0050 0.0188 | 0.58 | 3.311 | 11 |
| 57 | Cl 37 | 0.0200 −0.0000 −0.0000 | 1.22 | 6.469 | 11 |
| 58 | Cl 39 | −0.0065 0.0189 −0.0000 | 0.98 | 4.561 | 11 |
| 59 | Cl 39 | 0.0046 0.0050 0.0188 | 0.91 | 4.237 | 11 |
| 60 | Cl 39 | 0.0200 −0.0000 −0.0000 | 1.96 | 9.427 | 11 |
| 61 | Cl 41 | −0.0065 0.0189 −0.0000 | 3.82 | 18.147 | 11 |
| 62 | Cl 41 | 0.0046 0.0050 0.0188 | 0.64 | 3.111 | 11 |
| 63 | Cl 41 | 0.0200 −0.0000 −0.0000 | 1.08 | 5.614 | 11 |
| 64 | Cl 43 | −0.0065 0.0189 −0.0000 | 0.51 | 2.616 | 11 |
| 65 | Cl 43 | 0.0046 0.0050 0.0188 | 0.54 | 3.064 | 11 |
| 66 | Cl 43 | 0.0200 −0.0000 −0.0000 | 0.94 | 4.417 | 11 |
| 67 | Cl 45 | −0.0065 0.0189 −0.0000 | 0.68 | 3.403 | 11 |
| 68 | Cl 45 | 0.0046 0.0050 0.0188 | 1.40 | 6.796 | 11 |
| 69 | Cl 45 | 0.0200 −0.0000 −0.0000 | 3.60 | 17.725 | 11 |
| 70 | Cl 47 | −0.0065 0.0189 −0.0000 | 1.70 | 8.305 | 11 |
| 71 | Cl 47 | 0.0046 0.0050 0.0188 | 1.92 | 7.984 | 11 |
| 72 | Cl 47 | 0.0200 −0.0000 −0.0000 | 0.87 | 3.954 | 11 |
| 73 | Cl 49 | −0.0065 0.0189 −0.0000 | 0.82 | 4.379 | 11 |
| 74 | Cl 49 | 0.0046 0.0050 0.0188 | 0.79 | 4.438 | 11 |
| 75 | Cl 49 | 0.0200 −0.0000 −0.0000 | 1.69 | 10.006 | 11 |
| 76 | Cl 51 | −0.0065 0.0189 −0.0000 | 1.83 | 9.858 | 11 |
| 77 | Cl 51 | 0.0046 0.0050 0.0188 | 1.90 | 9.818 | 11 |
| 78 | Cl 51 | 0.0200 −0.0000 −0.0000 | 0.79 | 3.711 | 11 |
| 79 | Cl 53 | −0.0065 0.0189 −0.0000 | 1.44 | 8.006 | 11 |
| 80 | Cl 53 | 0.0046 0.0050 0.0188 | 0.95 | 5.529 | 11 |
| 81 | Cl 53 | 0.0200 −0.0000 −0.0000 | 0.51 | 3.772 | 11 |
| 82 | Cl 55 | −0.0065 0.0189 −0.0000 | 0.96 | 4.382 | 11 |
| 83 | Cl 55 | 0.0046 0.0050 0.0188 | 0.91 | 4.546 | 11 |
| 84 | Cl 55 | 0.0200 −0.0000 −0.0000 | 2.00 | 9.776 | 11 |
| 85 | Cl 57 | −0.0065 0.0189 −0.0000 | 0.73 | 2.733 | 11 |
| 86 | Cl 57 | 0.0046 0.0050 0.0188 | 0.47 | 2.166 | 11 |
| 87 | Cl 57 | 0.0200 −0.0000 −0.0000 | 1.20 | 6.364 | 11 |
| 88 | Cl 59 | −0.0065 0.0189 −0.0000 | 0.57 | 2.973 | 11 |
| 89 | Cl 59 | 0.0046 0.0050 0.0188 | 3.77 | 19.710 | 11 |
| 90 | Cl 59 | 0.0200 −0.0000 −0.0000 | 0.42 | 2.240 | 11 |
| 91 | Cl 61 | −0.0065 0.0189 −0.0000 | 1.39 | 6.715 | 11 |
| 92 | Cl 61 | 0.0046 0.0050 0.0188 | 1.10 | 5.265 | 11 |
| 93 | Cl 61 | 0.0200 −0.0000 −0.0000 | 0.92 | 3.970 | 11 |
| 94 | Cl 63 | −0.0065 0.0189 −0.0000 | 1.84 | 8.676 | 11 |
| 95 | Cl 63 | 0.0046 0.0050 0.0188 | 1.96 | 9.137 | 11 |
| 96 | Cl 63 | 0.0200 −0.0000 −0.0000 | 0.72 | 3.620 | 11 |
| 97 | Se 65 | −0.0065 0.0189 −0.0000 | 3.38 | 15.327 | 11 |
| 98 | Se 65 | 0.0046 0.0050 0.0188 | 3.04 | 15.155 | 11 |
| 99 | Se 65 | 0.0200 −0.0000 −0.0000 | 2.77 | 13.726 | 11 |
| 100 | Be 1 | 0.0065 −0.0189 0.0000 | 1.94 | 9.852 | 11 |
| 101 | Be 1 | −0.0046 −0.0050 −0.0188 | 1.86 | 9.068 | 11 |
| 102 | Be 1 | −0.0200 0.0000 0.0000 | 1.76 | 8.695 | 11 |
| 103 | Be 3 | 0.0065 −0.0189 0.0000 | 1.82 | 8.603 | 11 |
| 104 | Be 3 | −0.0046 −0.0050 −0.0188 | 2.00 | 10.065 | 11 |
| 105 | Be 3 | −0.0200 0.0000 0.0000 | 1.58 | 8.394 | 11 |
| 106 | Be 5 | 0.0065 −0.0189 0.0000 | 1.94 | 9.796 | 11 |
| 107 | Be 5 | −0.0046 −0.0050 −0.0188 | 1.76 | 8.405 | 11 |
| 108 | Be 5 | −0.0200 0.0000 0.0000 | 1.81 | 8.961 | 11 |
| 109 | Be 7 | 0.0065 −0.0189 0.0000 | 1.82 | 8.829 | 11 |
| 110 | Be 7 | −0.0046 −0.0050 −0.0188 | 1.99 | 9.725 | 11 |
| 111 | Be 7 | −0.0200 0.0000 0.0000 | 1.65 | 8.299 | 11 |
| 112 | Be 9 | 0.0065 −0.0189 0.0000 | 2.01 | 9.960 | 11 |
| 113 | Be 9 | −0.0046 −0.0050 −0.0188 | 1.81 | 9.243 | 11 |
| 114 | Be 9 | −0.0200 0.0000 0.0000 | 1.64 | 8.562 | 11 |
| 115 | Be 11 | 0.0065 −0.0189 0.0000 | 1.88 | 9.210 | 11 |
| 116 | Be 11 | −0.0046 −0.0050 −0.0188 | 1.96 | 9.849 | 11 |
| 117 | Be 11 | −0.0200 0.0000 0.0000 | 1.63 | 8.043 | 11 |
| 118 | Si 13 | 0.0065 −0.0189 0.0000 | 4.98 | 24.567 | 11 |
| 119 | Si 13 | −0.0046 −0.0050 −0.0188 | 5.20 | 26.382 | 11 |
| 120 | Si 13 | −0.0200 0.0000 0.0000 | 5.05 | 25.077 | 11 |
| 121 | Si 15 | 0.0065 −0.0189 0.0000 | 4.96 | 24.281 | 11 |
| 122 | Si 15 | −0.0046 −0.0050 −0.0188 | 5.32 | 26.853 | 11 |
| 123 | Si 15 | −0.0200 0.0000 0.0000 | 5.10 | 25.344 | 11 |
| 124 | Cl 17 | 0.0065 −0.0189 0.0000 | 0.90 | 4.344 | 11 |
| 125 | Cl 17 | −0.0046 −0.0050 −0.0188 | 0.91 | 4.412 | 11 |
| 126 | Cl 17 | −0.0200 0.0000 0.0000 | 2.00 | 9.411 | 11 |
| 127 | Cl 19 | 0.0065 −0.0189 0.0000 | 1.89 | 8.853 | 11 |
| 128 | Cl 19 | −0.0046 −0.0050 −0.0188 | 1.89 | 9.074 | 11 |
| 129 | Cl 19 | −0.0200 0.0000 0.0000 | 0.67 | 3.792 | 11 |
| 130 | Cl 21 | 0.0065 −0.0189 0.0000 | 1.42 | 6.568 | 11 |
| 131 | Cl 21 | −0.0046 −0.0050 −0.0188 | 0.63 | 3.259 | 11 |
| 132 | Cl 21 | −0.0200 0.0000 0.0000 | 1.12 | 5.625 | 11 |
| 133 | Cl 23 | 0.0065 −0.0189 0.0000 | 0.83 | 4.331 | 11 |
| 134 | Cl 23 | −0.0046 −0.0050 −0.0188 | 0.83 | 4.355 | 11 |
| 135 | Cl 23 | −0.0200 0.0000 0.0000 | 1.97 | 10.126 | 11 |
| 136 | Cl 25 | 0.0065 −0.0189 0.0000 | 3.72 | 19.562 | 11 |
| 137 | Cl 25 | −0.0046 −0.0050 −0.0188 | 0.59 | 3.062 | 11 |
| 138 | Cl 25 | −0.0200 0.0000 0.0000 | 1.18 | 5.632 | 11 |
| 139 | Cl 27 | 0.0065 −0.0189 0.0000 | 0.70 | 3.257 | 11 |
| 140 | Cl 27 | −0.0046 −0.0050 −0.0188 | 3.79 | 18.249 | 11 |
| 141 | Cl 27 | −0.0200 0.0000 0.0000 | 0.38 | 2.256 | 11 |
| 142 | Cl 29 | 0.0065 −0.0189 0.0000 | 0.69 | 3.278 | 11 |
| 143 | Cl 29 | −0.0046 −0.0050 −0.0188 | 1.23 | 6.456 | 11 |
| 144 | Cl 29 | −0.0200 0.0000 0.0000 | 3.59 | 19.023 | 11 |
| 145 | Cl 31 | 0.0065 −0.0189 0.0000 | 1.81 | 9.691 | 11 |
| 146 | Cl 31 | −0.0046 −0.0050 −0.0188 | 1.82 | 9.633 | 11 |
| 147 | Cl 31 | −0.0200 0.0000 0.0000 | 0.81 | 3.840 | 11 |
| 148 | Cl 33 | 0.0065 −0.0189 0.0000 | 0.88 | 4.331 | 11 |
| 149 | Cl 33 | −0.0046 −0.0050 −0.0188 | 0.90 | 4.413 | 11 |
| 150 | Cl 33 | −0.0200 0.0000 0.0000 | 2.04 | 9.685 | 11 |
| 151 | Cl 35 | 0.0065 −0.0189 0.0000 | 2.00 | 9.288 | 11 |
| 152 | Cl 35 | −0.0046 −0.0050 −0.0188 | 1.80 | 8.928 | 11 |
| 153 | Cl 35 | −0.0200 0.0000 0.0000 | 0.59 | 3.653 | 11 |
| 154 | Cl 37 | 0.0065 −0.0189 0.0000 | 1.24 | 5.828 | 11 |
| 155 | Cl 37 | −0.0046 −0.0050 −0.0188 | 0.71 | 3.154 | 11 |
| 156 | Cl 37 | −0.0200 0.0000 0.0000 | 1.34 | 6.370 | 11 |
| 157 | Cl 39 | 0.0065 −0.0189 0.0000 | 0.86 | 4.643 | 11 |
| 158 | Cl 39 | −0.0046 −0.0050 −0.0188 | 0.82 | 4.416 | 11 |
| 159 | Cl 39 | −0.0200 0.0000 0.0000 | 1.92 | 9.964 | 11 |
| 160 | Cl 41 | 0.0065 −0.0189 0.0000 | 3.79 | 19.889 | 11 |
| 161 | Cl 41 | −0.0046 −0.0050 −0.0188 | 0.61 | 3.062 | 11 |
| 162 | Cl 41 | −0.0200 0.0000 0.0000 | 1.17 | 5.578 | 11 |
| 163 | Cl 43 | 0.0065 −0.0189 0.0000 | 0.53 | 2.562 | 11 |
| 164 | Cl 43 | −0.0046 −0.0050 −0.0188 | 0.67 | 3.027 | 11 |
| 165 | Cl 43 | −0.0200 0.0000 0.0000 | 0.88 | 4.692 | 11 |
| 166 | Cl 45 | 0.0065 −0.0189 0.0000 | 0.70 | 3.473 | 11 |
| 167 | Cl 45 | −0.0046 −0.0050 −0.0188 | 1.35 | 6.954 | 11 |
| 168 | Cl 45 | −0.0200 0.0000 0.0000 | 3.79 | 19.233 | 11 |
| 169 | Cl 47 | 0.0065 −0.0189 0.0000 | 1.75 | 8.951 | 11 |
| 170 | Cl 47 | −0.0046 −0.0050 −0.0188 | 1.39 | 8.621 | 11 |
| 171 | Cl 47 | −0.0200 0.0000 0.0000 | 0.70 | 3.905 | 11 |
| 172 | Cl 49 | 0.0065 −0.0189 0.0000 | 0.93 | 4.351 | 11 |
| 173 | Cl 49 | −0.0046 −0.0050 −0.0188 | 0.95 | 4.264 | 11 |
| 174 | Cl 49 | −0.0200 0.0000 0.0000 | 2.19 | 9.396 | 11 |
| 175 | Cl 51 | 0.0065 −0.0189 0.0000 | 1.98 | 9.200 | 11 |
| 176 | Cl 51 | −0.0046 −0.0050 −0.0188 | 1.90 | 9.151 | 11 |
| 177 | Cl 51 | −0.0200 0.0000 0.0000 | 0.70 | 3.737 | 11 |
| 178 | Cl 53 | 0.0065 −0.0189 0.0000 | 1.67 | 7.607 | 11 |
| 179 | Cl 53 | −0.0046 −0.0050 −0.0188 | 1.29 | 5.633 | 11 |
| 180 | Cl 53 | −0.0200 0.0000 0.0000 | 0.99 | 3.773 | 11 |
| 181 | Cl 55 | 0.0065 −0.0189 0.0000 | 0.81 | 4.465 | 11 |
| 182 | Cl 55 | −0.0046 −0.0050 −0.0188 | 0.92 | 4.580 | 11 |
| 183 | Cl 55 | −0.0200 0.0000 0.0000 | 2.02 | 10.377 | 11 |
| 184 | Cl 57 | 0.0065 −0.0189 0.0000 | 0.38 | 2.800 | 11 |
| 185 | Cl 57 | −0.0046 −0.0050 −0.0188 | 0.39 | 2.147 | 11 |
| 186 | Cl 57 | −0.0200 0.0000 0.0000 | 1.26 | 5.956 | 11 |
| 187 | Cl 59 | 0.0065 −0.0189 0.0000 | 0.64 | 3.048 | 11 |
| 188 | Cl 59 | −0.0046 −0.0050 −0.0188 | 3.79 | 18.107 | 11 |
| 189 | Cl 59 | −0.0200 0.0000 0.0000 | 0.47 | 2.235 | 11 |
| 190 | Cl 61 | 0.0065 −0.0189 0.0000 | 1.37 | 7.086 | 11 |
| 191 | Cl 61 | −0.0046 −0.0050 −0.0188 | 1.05 | 5.487 | 11 |
| 192 | Cl 61 | −0.0200 0.0000 0.0000 | 0.69 | 4.075 | 11 |
| 193 | Cl 63 | 0.0065 −0.0189 0.0000 | 1.75 | 9.263 | 11 |
| 194 | Cl 63 | −0.0046 −0.0050 −0.0188 | 1.80 | 9.694 | 11 |
| 195 | Cl 63 | −0.0200 0.0000 0.0000 | 0.73 | 3.633 | 11 |
| 196 | Se 65 | 0.0065 −0.0189 0.0000 | 2.76 | 15.403 | 11 |
| 197 | Se 65 | −0.0046 −0.0050 −0.0188 | 2.95 | 14.806 | 11 |
| 198 | Se 65 | −0.0200 0.0000 0.0000 | 2.72 | 13.753 | 11 |

## The run that the report quotes

```
DAV:   5    -0.484725941563E+03    0.39515E-03   -0.27950E-03   624   0.106E-01    0.179E-01
DAV:   6    -0.484725929705E+03    0.11858E-04   -0.65746E-04   608   0.527E-02    0.653E-02
DAV:   7    -0.484725904946E+03    0.24758E-04   -0.14144E-04   616   0.338E-02    0.249E-02
DAV:   8    -0.484725900320E+03    0.46264E-05   -0.93215E-05   600   0.212E-02    0.202E-02
DAV:   9    -0.484725896581E+03    0.37388E-05   -0.15490E-05   592   0.944E-03    0.107E-02
DAV:  10    -0.484725893380E+03    0.32007E-05   -0.25529E-06   432   0.619E-03    0.458E-03
DAV:  11    -0.484725892244E+03    0.11362E-05   -0.36367E-06   432   0.437E-03
   1 F= -.48472589E+03 E0= -.48472589E+03  d E =-.792819E-18
```

```
  FREE ENERGIE OF THE ION-ELECTRON SYSTEM (eV)
  ---------------------------------------------------
  free  energy   TOTEN  =      -484.72589224 eV

  energy  without entropy=     -484.72589224  energy(sigma->0) =     -484.72589224
 POSITION                                       TOTAL-FORCE (eV/Angst)
 -----------------------------------------------------------------------------------
      3.64422     10.89870      0.64460         0.000840     -0.000442     -0.002860
     -2.48590     10.91132      0.64636         0.001710      0.000228      0.003098
      7.01198      6.70444      6.36567        -0.005817      0.005864      0.002096
      0.88186      6.71707      6.36743        -0.004104      0.002442      0.000930
      5.88533      8.13416      4.45777        -0.002039      0.002142      0.002804
     -0.24479      8.14679      4.45954         0.003190      0.000929      0.003012
      3.10225      3.90518     10.16897        -0.001989      0.001597      0.000359
      9.23237      3.89255     10.16720        -0.001600      0.001802      0.006235
      8.10967      5.30260      8.27266        -0.001664      0.003819     -0.000682
      1.97955      5.31523      8.27443        -0.000717      0.000439     -0.004174
      4.76754      9.53168      2.56183         0.001452     -0.003763      0.002060
     -1.36258      9.54431      2.56360         0.000607      0.003382      0.001177
      2.46881      5.31704      0.51687        -0.001837     -0.001857      0.002518
      8.59893      5.30441      0.51511         0.003891      0.007321     -0.005669
      4.74118      2.53378      4.32981        -0.537900      0.009834     -0.017897
     10.85129      2.52119      4.32804         0.015249      0.001263     -0.000200
     10.63891     13.86212     11.33393         0.004463      0.003301     -0.000820
      4.50879     13.87475     11.33570         0.005813      0.003648     -0.001440
      6.89530      6.37355      4.37394        -0.001199      0.001414      0.002033
      0.76518      6.38618      4.37571        -0.004254      0.003374      0.002713
      1.55202      3.92041      1.65759         0.000898      0.006367     -0.003971
      7.68214      3.90779      1.65582        -0.002520      0.001416     -0.001721
      5.00798      3.96487     10.86238        -0.000248     -0.001272     -0.000977
     11.13810      3.95225     10.86062        -0.001353     -0.001445     -0.000978
      1.54871      7.09686      0.79108         0.002567     -0.005841     -0.000433
      7.67882      7.08424      0.78931         0.002657     -0.008150      0.000221
      4.63664      1.96352      2.39549         0.028723      0.005899      0.019788
     10.76676      1.95089      2.39372        -0.005181      0.001943      0.005293
      4.41259      5.46417      1.04777        -0.007119     -0.000819     -0.001813
     10.54271      5.45154      1.04600        -0.009218     -0.002185     -0.000638
      3.76171     11.29037      2.63108         0.001395     -0.001619     -0.001647
     -2.36841     11.30300      2.63284         0.002737     -0.004491     -0.004447
      4.00379      8.04449      3.72384         0.005871      0.003408     -0.001681
     10.13391      8.03187      3.72207         0.003256      0.001296     -0.000771
      2.94586      3.53919      8.17689        -0.006877      0.004766      0.001469
      9.07598      3.52656      8.17512        -0.006390      0.003276     -0.002332
      5.89476     12.58407      5.43090        -0.000382      0.004165      0.002630
     -0.23536     12.59670      5.43267         0.102270      0.086788     -0.062828
      6.65570      9.61539      3.32198        -0.002271     -0.003720     -0.001178
      0.52558      9.62802      3.32374        -0.002889     -0.004933     -0.001699
      3.82410      4.32843      4.57449         0.090365     -0.119047     -0.014330
      9.95422      4.31580      4.57273        -0.001612     -0.003576      0.000498
      9.19520     10.52331      6.11402        -0.004038      0.001070      0.005878
      3.06508     10.53594      6.11578         0.003037      0.001850     -0.000115
      6.64490      2.64449      4.91650         0.319093      0.015547      0.088062
     12.77502      2.63186      4.91473        -0.005908     -0.000154     -0.004270
      5.97571      8.46176      6.48442        -0.003756     -0.003675     -0.014902
     -0.15441      8.47438      6.48618        -0.004321     -0.001854     -0.014076
      6.21162      5.24775      7.53681         0.014254      0.005746     -0.002068
     12.34173      5.23512      7.53504         0.013354      0.007844     -0.000592
      4.66083      9.14879      0.57500        -0.002815      0.006856      0.002165
     -1.46929      9.16142      0.57677        -0.001971      0.004545      0.000245
      8.34813      9.68704      9.17935         0.012093      0.010985      0.003391
      2.21801      9.69967      9.18112         0.014235      0.010832      0.004430
      2.76634      6.77368      7.09879        -0.002416     -0.004285      0.002548
      8.89645      6.76106      7.09702        -0.001854     -0.005298      0.001695
      5.57427     11.40691      8.95860         0.001143     -0.008215      0.000221
     -0.55585     11.41954      8.96036         0.004707     -0.009547     -0.000492
      5.12028      7.79252      9.96393         0.001490      0.002014      0.004056
     11.25039      7.77989      9.96216         0.000810      0.001528      0.007697
      8.43274     12.87698      8.30062        -0.005754     -0.003665     -0.000309
      2.30262     12.88961      8.30239        -0.002865      0.001196      0.001631
      8.23826      5.66887     10.26132         0.000106     -0.004417     -0.005969
      2.10814      5.68150     10.26309        -0.000360     -0.003051     -0.003488
      7.51587     11.01615      7.70050         0.002597     -0.017806      0.001543
      1.38575     11.02877      7.70227        -0.019635     -0.017004     -0.001030
 -----------------------------------------------------------------------------------
    total drift:                               -0.001994     -0.005703      0.001065
```

## Frequencies at the wave vectors that the supercell holds, in THz

(0.500, 0.500, 0.000): 1.07 1.09 1.19 1.25 1.34 1.36 1.42 1.47 1.53 1.61 1.69 1.71 1.74 1.80 1.83 1.87 1.92 1.97 1.99 2.00 2.06 2.10 2.12 2.19 2.24 2.42 2.76 2.84 3.25 3.50 3.54 3.60 3.60 3.72 3.79 3.82 3.87 3.94 4.27 4.54 4.69 4.70 4.75 4.82 4.98 5.07 5.11 5.22 5.24 5.49 6.17 6.21 6.23 6.26 6.50 6.56 6.56 6.59 6.62 6.65 6.67 6.71 8.06 8.45 8.59 8.71 9.48 9.54 9.93 9.98 10.08 11.07 11.73 12.26 12.44 12.46 12.47 12.71 12.83 12.89 13.01 14.55 17.00 17.14 17.37 17.49 17.71 17.73 17.86 17.95 18.15 18.34 18.45 18.53 18.64 18.98 20.11 20.18 21.01

Further known sources of error: the form of the fit or interpolation.
